# A shear to the peak of the stress for F1-1: NaInAgHgO2

Its self-consistent runs, the preliminary ones and those for corrections included. Energies and band edges depend on the cutoff and k-points, and different programs and functionals share no zero
| Program | Functional | Cutoff (eV) | Cell | Å³/atom | k-points | Energy (eV) | Pressure (GPa) | Largest force (eV/Å) |
| --- | --- | --- | --- | --- | --- | --- | --- | --- |
| Our DFT code | r2scan+rvv10 | 500 | Na6Ag6Hg6In6O12 | 15.512 | 33 | −177979.95756 | 0.002 | 0.0063 |
| Our DFT code | r2scan+rvv10 | 500 | Na6Ag6Hg6In6O12 | 15.512 | 48 | −177979.96113 | 0.005 | 0.0529 |
| Our DFT code | r2scan+rvv10 | 500 | Na6Ag6Hg6In6O12 | 15.512 | 48 | −177979.96520 | −0.034 | 0.0015 |
| Our DFT code | r2scan+rvv10 | 500 | Na6Ag6Hg6In6O12 | 15.668 | 48 | −177979.94303 | −0.854 | 0.0006 |
| Our DFT code | r2scan+rvv10 | 500 | Na6Ag6Hg6In6O12 | 15.668 | 48 | −177979.93838 | −0.793 | 0.0015 |
| Our DFT code | r2scan+rvv10 | 500 | Na6Ag6Hg6In6O12 | 15.668 | 48 | −177979.94670 | −0.523 | 0.0006 |
| Our DFT code | r2scan+rvv10 | 500 | Na6Ag6Hg6In6O12 | 15.492 | 48 | −177979.96628 | 0.009 | 0.0019 |
| Our DFT code | r2scan+rvv10 | 500 | Na6Ag6Hg6In6O12 | 15.495 | 48 | −177979.96628 | −0.002 | 0.0010 |
| Our DFT code | r2scan+rvv10 | 500 | Na6Ag6Hg6In6O12 | 15.441 | 48 | −177979.89496 | 0.245 | 0.0005 |
| Our DFT code | r2scan+rvv10 | 500 | Na6Ag6Hg6In6O12 | 15.531 | 48 | −177979.91073 | 0.037 | 0.0015 |
| Our DFT code | r2scan+rvv10 | 500 | Na6Ag6Hg6In6O12 | 15.539 | 48 | −177979.91083 | 0.001 | 0.0012 |
| Our DFT code | r2scan+rvv10 | 500 | Na6Ag6Hg6In6O12 | 15.598 | 48 | −177979.84372 | −0.047 | 0.0005 |
| Our DFT code | r2scan+rvv10 | 500 | Na6Ag6Hg6In6O12 | 15.564 | 48 | −177979.84886 | −0.014 | 0.0007 |
| Our DFT code | r2scan+rvv10 | 500 | Na6Ag6Hg6In6O12 | 15.555 | 48 | −177979.84895 | 0.001 | 0.0004 |
